# Thermal conductivity of the lattice: HfMo3F22, polymorph F1

The nominal charges in HfMo3F22 are Hf +4, Mo +6 and F -1.

Thermal conductivity of the lattice of polymorph F1, from three-phonon and isotope scattering in the learned potential (phono3py, relaxation times, with the terms between branches)
Polymorph F1's values are those of ordering F1-1 (P1, 52 atoms) alone. It stands for 100% of the weight at 300 K, which is its own and that of any other orderings that weren't calculated and are assigned to it. It is periodic, so disorder among the sites isn't included.
| T (K) | Mean over directions (W/(m K)) | Share from coherence between branches |
| --- | --- | --- |
| 100 | 1.06 | 23% |
| 200 | 0.760 | 41% |
| 300 | 0.695 | 52% |
| 600 | 0.646 | 69% |
| 900 | 0.648 | 79% |

At 300 K, in W/(m K)
| Mean | Error bar | Along a | Along b | Along c | Mean with 30 nm grains |
| --- | --- | --- | --- | --- | --- |
| 0.69 | ±0.25 | 0.817 | 0.713 | 0.558 | 0.646 |

Sources of the error bar of F1, added in quadrature
| Source | Arithmetic | Change (W/(m K)) |
| --- | --- | --- |
| Mesh, carried on to an endless one | (0.695 − 0.582)/(∛(96/30) − 1) | 0.239 |
| Range of the constants | 0.522 − 0.582 | −0.060 |

Diffusivity κ/C and effusivity √(κC) of F1, from the mean conductivity and the harmonic heat capacity
| T (K) | κ (W/(m K)) | C (MJ/(m³ K)) | Diffusivity (mm²/s) | Effusivity (W √s/(m² K)) |
| --- | --- | --- | --- | --- |
| 100 | 1.06 | 1.33 | 0.793 | 1190 |
| 300 | 0.695 | 2.31 | 0.301 | 1270 |
| 600 | 0.646 | 2.72 | 0.237 | 1320 |

The modes of F1 at 300 K, with medians weighted by the heat carried as particles
| Median frequency (THz) | Speed (km/s) | Lifetime (ps) | Mean free path (nm) |
| --- | --- | --- | --- |
| 0.7 | 1.96 | 1.4 | 2.9 |

Anharmonicity of F1
| T (K) | Width ÷ frequency, capped at 100%, mean by heat capacity | Heat capacity in overdamped modes | Anharmonic share of the rms force |
| --- | --- | --- | --- |
| 100 | 3.3% | 0.0% | 24% |
| 300 | 6.9% | 0.0% | 47% |
| 600 | 12.2% | 0.1% | 65% |

Limits and warnings
The bar is the mean's alone, and covers the mesh and the range of the third-order constants, but those constants weren't tested against DFT for F1. It doesn't cover the harmonic supercell's size, four-phonon scattering, the shift of frequencies with temperature or defects, which may matter more.
The formula for the coherence counts beating within one layer, chain or molecular unit as flow, even where no force joins that unit to the next. So it can overstate the conductivity across weak bonds, and with it the mean, which the bar doesn't cover.
In F1 a coarser mesh changes the value at 300 K by −16%, so it isn't converged to better than that.
With the force constants interpolated between the supercell's own wave vectors, F1 has imaginary modes down to 0.75i THz, which are left out of any sum that meets them. At q = (−1/17, −7/17, −2/17) in the conventional cell's reciprocal axes, interpolation gives 0.75i THz, and a supercell that holds that wave vector gives 0.37 THz. So that mode is an artefact of the interpolation. False softness tends to overstate the atoms' thermal motion, and makes other values that hang on the lowest modes less sure.
In F1 47% of the rms force at 300 K isn't harmonic, so its values at that temperature and above are rough.
No separate long-range electric term is added to the phonons, so the splitting of longitudinal from transverse optical modes is missing at Γ and rough near it.
The values are for a perfect crystal, and assume that the phase survives at each temperature.

Wall time and hardware
The test of anharmonicity, the third-order constants and phono3py's three runs, in the learned potential, for F1 (52 atoms in the cell): 1,547 s on one H100 and 20 CPU cores, both shared with up to five other calculations.




